# A pull to the peak of the stress for S2: MgTiH2N

Its self-consistent runs, the preliminary ones and those for corrections included. Energies and band edges depend on the cutoff and k-points, and different programs and functionals share no zero
| Program | Functional | Cutoff (eV) | Cell | Å³/atom | k-points | Energy (eV) | Pressure (GPa) | Largest force (eV/Å) |
| --- | --- | --- | --- | --- | --- | --- | --- | --- |
| Our DFT code | r2scan+rvv10 | 500 | Mg4Ti4N4H8 | 8.852 | 38 | −19402.38506 | 0.001 | 0.0012 |
| Our DFT code | r2scan+rvv10 | 500 | Mg4Ti4N4H8 | 8.852 | 60 | −19402.38530 | 0.001 | 0.0049 |
| Our DFT code | r2scan+rvv10 | 500 | Mg4Ti4N4H8 | 8.891 | 114 | −19402.37133 | −0.902 | 0.0016 |
| Our DFT code | r2scan+rvv10 | 500 | Mg4Ti4N4H8 | 8.990 | 114 | −19402.35421 | −2.304 | 0.0012 |
| Our DFT code | r2scan+rvv10 | 500 | Mg4Ti4N4H8 | 8.970 | 114 | −19402.36811 | −1.062 | 0.0009 |
| Our DFT code | r2scan+rvv10 | 500 | Mg4Ti4N4H8 | 8.866 | 114 | −19402.37145 | −0.832 | 0.0020 |
| Our DFT code | r2scan+rvv10 | 500 | Mg4Ti4N4H8 | 8.872 | 114 | −19402.37147 | −0.848 | 0.0011 |
| Our DFT code | r2scan+rvv10 | 500 | Mg4Ti4N4H8 | 8.923 | 114 | −19402.16665 | −3.101 | 0.0011 |
| Our DFT code | r2scan+rvv10 | 500 | Mg4Ti4N4H8 | 8.927 | 114 | −19402.16741 | −3.331 | 0.0018 |
| Our DFT code | r2scan+rvv10 | 500 | Mg4Ti4N4H8 | 8.985 | 114 | −19401.56588 | −5.745 | 0.0044 |
| Our DFT code | r2scan+rvv10 | 500 | Mg4Ti4N4H8 | 9.047 | 114 | −19401.56636 | −6.230 | 0.0063 |
| Our DFT code | r2scan+rvv10 | 500 | Mg4Ti4N4H8 | 9.021 | 114 | −19401.56672 | −6.074 | 0.0036 |
| Our DFT code | r2scan+rvv10 | 500 | Mg4Ti4N4H8 | 9.098 | 114 | −19400.67605 | −7.795 | 0.0068 |
| Our DFT code | r2scan+rvv10 | 500 | Mg4Ti4N4H8 | 9.163 | 58 | −19400.67677 | −8.280 | 0.0089 |
| Our DFT code | r2scan+rvv10 | 500 | Mg4Ti4N4H8 | 9.163 | 114 | −19400.67788 | −8.283 | 0.0081 |
| Our DFT code | r2scan+rvv10 | 500 | Mg4Ti4N4H8 | 9.292 | 114 | −19399.58160 | −9.591 | 0.0085 |
| Our DFT code | r2scan+rvv10 | 500 | Mg4Ti4N4H8 | 9.310 | 114 | −19399.58183 | −9.770 | 0.0092 |
| Our DFT code | r2scan+rvv10 | 500 | Mg4Ti4N4H8 | 9.446 | 114 | −19398.34611 | −10.490 | 0.0093 |
| Our DFT code | r2scan+rvv10 | 500 | Mg4Ti4N4H8 | 9.501 | 114 | −19398.34725 | −10.946 | 0.0086 |
| Our DFT code | r2scan+rvv10 | 500 | Mg4Ti4N4H8 | 9.683 | 114 | −19397.02950 | −11.352 | 0.0061 |
| Our DFT code | r2scan+rvv10 | 500 | Mg4Ti4N4H8 | 9.858 | 114 | −19395.67172 | −11.180 | 0.0126 |
| Our DFT code | r2scan+rvv10 | 500 | Mg4Ti4N4H8 | 9.924 | 114 | −19395.67504 | −11.685 | 0.0083 |
| Our DFT code | r2scan+rvv10 | 500 | Mg4Ti4N4H8 | 10.160 | 114 | −19394.32826 | −11.354 | 0.0054 |
| Our DFT code | r2scan+rvv10 | 500 | Mg4Ti4N4H8 | 10.391 | 114 | −19393.03598 | −10.196 | 0.0047 |
| Our DFT code | r2scan+rvv10 | 500 | Mg4Ti4N4H8 | 10.474 | 114 | −19393.83618 | −1.992 | 0.0042 |
| Our DFT code | r2scan+rvv10 | 500 | Mg4Ti4N4H8 | 10.876 | 114 | −19395.98625 | −9.896 | 0.0039 |
| Our DFT code | r2scan+rvv10 | 500 | Mg4Ti4N4H8 | 10.639 | 114 | −19396.21746 | −8.961 | 0.0077 |
| Our DFT code | r2scan+rvv10 | 500 | Mg4Ti4N4H8 | 10.287 | 114 | −19396.47271 | −7.478 | 0.0015 |
| Our DFT code | r2scan+rvv10 | 500 | Mg4Ti4N4H8 | 9.925 | 114 | −19396.75639 | −6.037 | 0.0071 |
| Our DFT code | r2scan+rvv10 | 500 | Mg4Ti4N4H8 | 9.572 | 114 | −19396.93639 | −3.279 | 0.0009 |
| Our DFT code | r2scan+rvv10 | 500 | Mg4Ti4N4H8 | 9.386 | 114 | −19396.95871 | −1.351 | 0.0064 |
| Our DFT code | r2scan+rvv10 | 500 | Mg4Ti4N4H8 | 9.438 | 114 | −19396.96172 | −1.782 | 0.0055 |
| Our DFT code | r2scan+rvv10 | 500 | Mg4Ti4N4H8 | 9.470 | 114 | −19396.96316 | −1.916 | 0.0026 |
| Our DFT code | r2scan+rvv10 | 500 | Mg4Ti4N4H8 | 9.511 | 114 | −19396.96447 | −1.961 | 0.0056 |
| Our DFT code | r2scan+rvv10 | 500 | Mg4Ti4N4H8 | 9.518 | 114 | −19396.96459 | −1.950 | 0.0094 |
| Our DFT code | r2scan+rvv10 | 500 | Mg4Ti4N4H8 | 9.508 | 114 | −19396.96462 | −1.869 | 0.0048 |
